# Excerpts of the DFT runs: MnAg2B12O21

Calculated with VASP (r²SCAN+rVV10).

The nominal charges in MnAg2B12O21 are Mn +2, Ag +2, B +3 and O -2.

VASP, the last line of OSZICAR for every state that had DFT:
polymorph S1, state S1, 36 atoms: 1 F= -.34479763E+03 E0= -.34479763E+03  d E =-.177290E-15  mag=     2.9999
    E0 / atoms = -344.79763 / 36 = -9.57771 eV
polymorph S3, state S3, 36 atoms: 1 F= -.34476541E+03 E0= -.34476541E+03  d E =-.678784E-46  mag=     3.0001
    E0 / atoms = -344.76541 / 36 = -9.57682 eV
polymorph S2, state S2, 36 atoms: 1 F= -.34459336E+03 E0= -.34459336E+03  d E =-.557567E-23  mag=     3.0004
    E0 / atoms = -344.59336 / 36 = -9.57204 eV
polymorph S11, state S11, 36 atoms: 1 F= -.34450567E+03 E0= -.34450567E+03  d E =-.367897E-20  mag=     2.9996
    E0 / atoms = -344.50567 / 36 = -9.56960 eV
polymorph S5, state S5, 36 atoms: 1 F= -.34450495E+03 E0= -.34450495E+03  d E =-.604640E-35  mag=     2.9998
    E0 / atoms = -344.50495 / 36 = -9.56958 eV
polymorph S7, state S7, 36 atoms: 1 F= -.34443904E+03 E0= -.34443904E+03  d E =-.778840E-24  mag=     3.0005
    E0 / atoms = -344.43904 / 36 = -9.56775 eV
polymorph F1, state F1-1, 36 atoms: 1 F= -.34427119E+03 E0= -.34427119E+03  d E =-.383555E-17  mag=     5.0000
    E0 / atoms = -344.27119 / 36 = -9.56309 eV
polymorph F1, state F1-SQS, 36 atoms: 1 F= -.34409051E+03 E0= -.34409051E+03  d E =-.164752E-26  mag=     4.9998
    E0 / atoms = -344.09051 / 36 = -9.55807 eV
polymorph S291, state S291, 36 atoms: 1 F= -.34384266E+03 E0= -.34384266E+03  d E =-.860180E-58  mag=     3.0001
    E0 / atoms = -343.84266 / 36 = -9.55119 eV
polymorph S153, state S153, 36 atoms: 1 F= -.34381012E+03 E0= -.34381012E+03  d E =-.115977E-04  mag=     4.9998
    E0 / atoms = -343.81012 / 36 = -9.55028 eV
polymorph S38, state S38, 36 atoms: 1 F= -.34379698E+03 E0= -.34379698E+03  d E =-.200850E-18  mag=     3.0002
    E0 / atoms = -343.79698 / 36 = -9.54992 eV
polymorph S48, state S48, 36 atoms: 1 F= -.34372032E+03 E0= -.34372032E+03  d E =-.355834E-14  mag=     2.9999
    E0 / atoms = -343.72032 / 36 = -9.54779 eV
polymorph S86, state S86, 36 atoms: 1 F= -.34313543E+03 E0= -.34313543E+03  d E =-.461704E-60  mag=     3.0001
    E0 / atoms = -343.13543 / 36 = -9.53154 eV

VASP's OSZICAR for state S1:
       N       E                     dE             d eps       ncg     rms          rms(c)
DAV:   1     0.382304245331E+04    0.38230E+04   -0.11631E+05  9870   0.183E+03
DAV:   2     0.122986427742E+03   -0.37001E+04   -0.34113E+04 11304   0.976E+02
DAV:   3    -0.424667606782E+03   -0.54765E+03   -0.52314E+03 14440   0.359E+02
DAV:   4    -0.459553167090E+03   -0.34886E+02   -0.34133E+02 15224   0.109E+02
DAV:   5    -0.461234855744E+03   -0.16817E+01   -0.16449E+01 13352   0.191E+01
DAV:   6    -0.461411252053E+03   -0.17640E+00   -0.17435E+00 14840   0.775E+00    0.412E+01
DAV:   7    -0.354212917167E+03    0.10720E+03   -0.43277E+01 13576   0.553E+01    0.246E+01
DAV:   8    -0.348376611704E+03    0.58363E+01   -0.10550E+01 14728   0.251E+01    0.184E+01
DAV:   9    -0.344773907664E+03    0.36027E+01   -0.11187E+01 14664   0.357E+01    0.105E+01
DAV:  10    -0.344864100005E+03   -0.90192E-01   -0.14627E+00 14376   0.153E+01    0.725E+00
DAV:  11    -0.344679962079E+03    0.18414E+00   -0.16739E+00 14272   0.154E+01    0.323E+00
DAV:  12    -0.344784038078E+03   -0.10408E+00   -0.29957E-01 14664   0.369E+00    0.181E+00
DAV:  13    -0.344795137237E+03   -0.11099E-01   -0.11454E-01 13890   0.539E+00    0.572E-01
DAV:  14    -0.344796022651E+03   -0.88541E-03   -0.13741E-02 14566   0.176E+00    0.272E-01
DAV:  15    -0.344797494843E+03   -0.14722E-02   -0.30071E-03 14572   0.854E-01    0.193E-01
DAV:  16    -0.344797569247E+03   -0.74404E-04   -0.19064E-03 13450   0.451E-01    0.848E-02
DAV:  17    -0.344797582555E+03   -0.13308E-04   -0.47952E-04 14836   0.338E-01    0.334E-02
DAV:  18    -0.344797622774E+03   -0.40219E-04   -0.98842E-05 11808   0.740E-02    0.191E-02
DAV:  19    -0.344797628220E+03   -0.54458E-05   -0.94767E-06  6908   0.403E-02
   1 F= -.34479763E+03 E0= -.34479763E+03  d E =-.177290E-15  mag=     2.9999

VASP's OUTCAR for state S1, positions and forces, with the atoms in the order B B B B B B B B B B B B O O O O O O O O O O O O O O O O O O O O O Mn Ag Ag:
 POSITION                                       TOTAL-FORCE (eV/Angst)
 -----------------------------------------------------------------------------------
     -2.34318      7.00251      4.57127         0.020876     -0.002716     -0.001233
      7.02292      1.10303      0.18571        -0.020876      0.002716      0.001233
     -0.21302      2.57503      4.57127        -0.008086      0.019437     -0.001233
      2.55621      6.63354      4.57127        -0.012790     -0.016721     -0.001233
      2.12353      1.47200      0.18571         0.012790      0.016721      0.001233
      4.89276      5.53051      0.18571         0.008086     -0.019437      0.001233
      0.96168      8.02219      3.32953        -0.012897     -0.008499     -0.003633
      1.78684      3.26160      3.32953        -0.000912      0.015419     -0.003633
      2.89289      4.84394      1.42745         0.000912     -0.015419      0.003633
      3.71805      0.08335      1.42745         0.012897      0.008499      0.003633
     -2.74853      4.92728      3.32953         0.013809     -0.006919     -0.003633
      7.42826      3.17825      1.42745        -0.013809      0.006919      0.003633
     -1.17465      7.10981      0.62182        -0.007638     -0.018066     -0.005765
      5.56995      4.57218      4.13517        -0.019464     -0.002418      0.005765
     -0.89022      3.53336      0.62182         0.019464      0.002418     -0.005765
      5.85438      0.99573      4.13517         0.007638      0.018066      0.005765
      2.61487      2.53763      4.13517         0.011827     -0.015648      0.005765
      2.06486      5.56791      0.62182        -0.011827      0.015648     -0.005765
      3.01085      1.22655      1.27294        -0.011195      0.010913      0.003249
     -2.11209      6.11134      3.48404         0.003854      0.015152     -0.003249
      6.79182      1.99420      1.27294        -0.003854     -0.015152      0.003249
      1.66889      6.87899      3.48404         0.011195     -0.010913     -0.003249
      0.44320      3.22074      3.48404        -0.015049     -0.004239     -0.003249
      4.23653      4.88479      1.27294         0.015049      0.004239      0.003249
      1.82550      0.22712      4.08320        -0.010878     -0.009290      0.000490
      3.96368      6.41105      4.08320        -0.002606      0.014066      0.000490
      8.25003      1.46737      4.08320         0.013485     -0.004776      0.000490
     -3.57029      6.63817      0.67378        -0.013485      0.004776     -0.000490
      0.71605      1.69449      0.67378         0.002606     -0.014066     -0.000490
      2.85424      7.87842      0.67378         0.010878      0.009290     -0.000490
      4.67974      0.00000      2.37849         0.000000     -0.000000     -0.000000
     -2.33987      4.05277      2.37849         0.000000     -0.000000     -0.000000
      2.33987      4.05277      2.37849         0.000000     -0.000000     -0.000000
      0.00000      0.00000      0.00000         0.000000     -0.000000     -0.000000
      4.67974      2.70185      2.73791         0.000000     -0.000000      0.000501
      0.00000      5.40369      2.01908         0.000000     -0.000000     -0.000501
 -----------------------------------------------------------------------------------
    total drift:                                0.000000      0.000000     -0.000000
